# A search for the full decomposition for S1: MnAg2B12O21

Its self-consistent runs, the preliminary ones and those for corrections included. Energies and band edges depend on the cutoff and k-points, and different programs and functionals share no zero
| Program | Functional | Cutoff (eV) | Cell | Å³/atom | k-points | Energy (eV) | Pressure (GPa) | Largest force (eV/Å) |
| --- | --- | --- | --- | --- | --- | --- | --- | --- |
| VASP | r2scan+rvv10 (spin) | 500 | B6O9 | 9.215 | 12 | −134.32141 |  | 0.0608 |
| VASP | r2scan+rvv10 | 600 | B6O9 | 8.861 | 7 | −134.36670 | −0.094 | 0.0182 |
| VASP | r2scan+rvv10 | 600 | B6O9 | 8.861 | 28 | −134.36687 | −0.128 | 0.0183 |
| VASP | r2scan+rvv10 (spin) | 500 | Mn2O4 | 9.216 | 24 | −67.52365 |  | 0.0808 |
| VASP | r2scan+rvv10 (spin) | 600 | Mn2O4 | 9.145 | 24 | −67.55967 | 0.190 | 0.0027 |
| VASP | r2scan+rvv10 (spin) | 600 | Mn2O4 | 9.145 | 84 | −67.56318 | 0.190 | 0.0009 |
| VASP | r2scan+rvv10 | 500 | Mn2O4 | 9.145 | 36 | −64.30268 |  | 0.3755 |
| VASP | r2scan+rvv10 (spin) | 500 | Mn2O4 | 9.145 | 36 | −67.52875 |  | 0.0042 |
| VASP | r2scan+rvv10 (spin) | 500 | Mn2O4 | 9.145 | 36 | −67.63208 |  | 0.0850 |
| VASP | r2scan+rvv10 (spin) | 500 | Mn4O8 | 9.145 | 20 | −135.22481 |  | 0.2876 |
| VASP | r2scan+rvv10 (spin) | 500 | Mn2O4 | 9.145 | 40 | −67.52808 |  | 0.0040 |
| VASP | r2scan+rvv10 (spin) | 500 | Mn4O8 | 9.145 | 30 | −135.19733 |  | 0.1274 |
| VASP | r2scan+rvv10 (spin) | 500 | Mn2O4 | 9.145 | 39 | −67.52843 |  | 0.0042 |
| VASP | r2scan+rvv10 (spin) | 500 | Mn4O8 | 9.145 | 26 | −135.25944 |  | 0.0904 |
| VASP | r2scan+rvv10 (spin) | 500 | Mn4O8 | 9.145 | 36 | −135.24292 |  | 0.0985 |
| VASP | r2scan+rvv10 (spin) | 500 | Mn2O4 | 9.145 | 46 | −67.52791 |  | 0.0040 |
| VASP | r2scan+rvv10 (spin) | 600 | Mn4O8 | 9.107 | 8 | −135.30202 | 0.198 | 0.0148 |
| VASP | r2scan+rvv10 (spin) | 600 | Mn2O4 | 9.145 | 84 | −67.66625 | −1.633 | 0.0807 |
| VASP | r2scan+rvv10 (spin) | 500 | Ag4B12O20 | 9.296 | 8 | −357.52752 |  | 0.1297 |
| VASP | r2scan+rvv10 | 600 | Ag4B12O20 | 9.145 | 6 | −357.64772 | −0.019 | 0.0217 |
| VASP | r2scan+rvv10 | 600 | Ag4B12O20 | 9.145 | 20 | −357.65091 | −0.026 | 0.0213 |
| VASP | r2scan+rvv10 (spin) | 500 | Mn4B16 | 7.171 | 15 | −186.05071 |  | 0.0527 |
| VASP | r2scan+rvv10 | 600 | Mn4B16 | 7.138 | 23 | −186.10687 | 0.190 | 0.0370 |
| VASP | r2scan+rvv10 (spin) | 500 | Mn4B16 | 7.138 | 60 | −186.05154 |  | 0.0241 |
| VASP | r2scan+rvv10 | 500 | Mn4B16 | 7.138 | 60 | −186.05154 |  | 0.0241 |
| VASP | r2scan+rvv10 (spin) | 500 | Mn4B16 | 7.138 | 60 | −186.05154 |  | 0.0259 |
| VASP | r2scan+rvv10 (spin) | 500 | Mn4B16 | 7.138 | 60 | −186.05373 |  | 0.1374 |
| VASP | r2scan+rvv10 (spin) | 500 | Mn4B16 | 8.146 | 52 | −183.88636 |  | 0.3336 |
| VASP | r2scan+rvv10 (spin) | 500 | Mn4B16 | 8.146 | 52 | −183.88742 |  | 0.3363 |
| VASP | r2scan+rvv10 (spin) | 500 | Mn4B16 | 8.146 | 52 | −183.93559 |  | 0.3822 |
| VASP | r2scan+rvv10 (spin) | 600 | Mn4B16 | 7.192 | 20 | −186.32943 | 0.082 | 0.0154 |
| VASP | r2scan+rvv10 (spin) | 600 | Mn4B16 | 7.138 | 102 | −186.11363 | 0.292 | 0.1411 |
| VASP | r2scan+rvv10 (spin) | 600 | Mn4B16 | 7.192 | 102 | −186.32672 | −0.015 | 0.0162 |
| VASP | r2scan+rvv10 (spin) | 500 | Mn4B16 | 7.192 | 60 | −186.20456 |  | 0.0563 |
| VASP | r2scan+rvv10 (spin) | 500 | Mn4B16 | 7.192 | 60 | −186.26224 |  | 0.0166 |
| VASP | r2scan+rvv10 (spin) | 500 | Mn4B16 | 7.192 | 60 | −185.67162 |  | 0.1022 |
